# Tests for magnetic moments: Cs5NaSb2O8

The nominal charges in Cs5NaSb2O8 are Cs +1, Na +1, Sb +5 and O -2.

Our DFT code, spin-polarised r²SCAN, polymorph F2-1 (state F2-2), seeded moments: parallel (some lines and columns)
Crystal: 64 atoms, lattice volume = 1448.399 Å³
Starting moments: Σ|m| = 64 μB on 64 of 64 sites
SCF iter   1: F=-189851.514547 eV  dr2=7.72e1  M=0.000 μB ∫|m|=9.742 μB
SCF iter   2: F=-189871.799525 eV  dr2=3.57e1  M=0.000 μB ∫|m|=7.108 μB
SCF iter  10: F=-189886.836614 eV  dr2=2.94e-5  M=0.000 μB ∫|m|=0.178 μB
SCF iter  18: F=-189886.837214 eV  dr2=1.44e-10  M=0.000 μB ∫|m|=0.000 μB
SCF converged after 18 iterations
Magnetization: 0.0000 μB (264.0000 up, 264.0000 down)
Absolute magnetization: 0.0001 μB (∫|ρ↑−ρ↓|, with the PAW one-centre terms)
E sigma→0 (E₀):  -189886.837214 eV

Our DFT code, spin-polarised r²SCAN, polymorph F2-1 (state F2-2), seeded moments: opposed 1 (some lines and columns)
Crystal: 64 atoms, lattice volume = 1448.399 Å³
Starting moments: Σ|m| = 64 μB on 64 of 64 sites
SCF iter   1: F=-189850.621906 eV  dr2=7.68e1  M=0.000 μB ∫|m|=11.245 μB
SCF iter   2: F=-189871.276267 eV  dr2=3.54e1  M=0.000 μB ∫|m|=8.800 μB
SCF iter  10: F=-189886.836043 eV  dr2=2.38e-5  M=0.000 μB ∫|m|=0.236 μB
SCF iter  19: F=-189886.837214 eV  dr2=1.75e-11  M=0.000 μB ∫|m|=0.000 μB
SCF converged after 19 iterations
Magnetization: 0.0000 μB (264.0000 up, 264.0000 down)
Absolute magnetization: 0.0000 μB (∫|ρ↑−ρ↓|, with the PAW one-centre terms)
E sigma→0 (E₀):  -189886.837214 eV

Our DFT code, spin-polarised r²SCAN, polymorph F2-1 (state F2-2), seeded moments: opposed 2 (some lines and columns)
Crystal: 64 atoms, lattice volume = 1448.399 Å³
Starting moments: Σ|m| = 64 μB on 64 of 64 sites
SCF iter   1: F=-189850.747939 eV  dr2=7.68e1  M=0.000 μB ∫|m|=10.936 μB
SCF iter   2: F=-189871.415161 eV  dr2=3.53e1  M=0.000 μB ∫|m|=8.534 μB
SCF iter  10: F=-189886.836014 eV  dr2=2.41e-5  M=0.000 μB ∫|m|=0.237 μB
SCF iter  19: F=-189886.837214 eV  dr2=1.54e-11  M=0.000 μB ∫|m|=0.000 μB
SCF converged after 19 iterations
Magnetization: 0.0000 μB (264.0000 up, 264.0000 down)
Absolute magnetization: 0.0000 μB (∫|ρ↑−ρ↓|, with the PAW one-centre terms)
E sigma→0 (E₀):  -189886.837214 eV

Our DFT code, spin-polarised r²SCAN, polymorph F2-3, seeded moments: parallel (some lines and columns)
Crystal: 64 atoms, lattice volume = 1454.793 Å³
Starting moments: Σ|m| = 64 μB on 64 of 64 sites
SCF iter   1: F=-189851.935168 eV  dr2=7.66e1  M=0.000 μB ∫|m|=9.736 μB
SCF iter   2: F=-189871.471267 eV  dr2=3.57e1  M=0.000 μB ∫|m|=7.157 μB
SCF iter  10: F=-189886.643743 eV  dr2=1.95e-5  M=0.000 μB ∫|m|=0.136 μB
SCF iter  18: F=-189886.644095 eV  dr2=1.53e-10  M=0.000 μB ∫|m|=0.000 μB
SCF converged after 18 iterations
Magnetization: 0.0000 μB (264.0000 up, 264.0000 down)
Absolute magnetization: 0.0001 μB (∫|ρ↑−ρ↓|, with the PAW one-centre terms)
E sigma→0 (E₀):  -189886.644095 eV

Our DFT code, spin-polarised r²SCAN, polymorph F2-3, seeded moments: opposed 1 (some lines and columns)
Crystal: 64 atoms, lattice volume = 1454.793 Å³
Starting moments: Σ|m| = 64 μB on 64 of 64 sites
SCF iter   1: F=-189850.084012 eV  dr2=7.71e1  M=0.000 μB ∫|m|=11.309 μB
SCF iter   2: F=-189871.032303 eV  dr2=3.54e1  M=0.000 μB ∫|m|=8.856 μB
SCF iter  10: F=-189886.642826 eV  dr2=2.72e-5  M=0.000 μB ∫|m|=0.246 μB
SCF iter  19: F=-189886.644095 eV  dr2=2.43e-11  M=0.000 μB ∫|m|=0.000 μB
SCF converged after 19 iterations
Magnetization: 0.0000 μB (264.0000 up, 264.0000 down)
Absolute magnetization: 0.0000 μB (∫|ρ↑−ρ↓|, with the PAW one-centre terms)
E sigma→0 (E₀):  -189886.644095 eV

Our DFT code, spin-polarised r²SCAN, polymorph F2-3, seeded moments: opposed 2 (some lines and columns)
Crystal: 64 atoms, lattice volume = 1454.793 Å³
Starting moments: Σ|m| = 64 μB on 64 of 64 sites
SCF iter   1: F=-189850.255123 eV  dr2=7.70e1  M=0.000 μB ∫|m|=10.942 μB
SCF iter   2: F=-189871.135131 eV  dr2=3.53e1  M=0.000 μB ∫|m|=8.554 μB
SCF iter  10: F=-189886.642701 eV  dr2=1.74e-5  M=0.000 μB ∫|m|=0.260 μB
SCF iter  19: F=-189886.644095 eV  dr2=1.43e-11  M=0.000 μB ∫|m|=0.000 μB
SCF converged after 19 iterations
Magnetization: 0.0000 μB (264.0000 up, 264.0000 down)
Absolute magnetization: 0.0000 μB (∫|ρ↑−ρ↓|, with the PAW one-centre terms)
E sigma→0 (E₀):  -189886.644095 eV

Our DFT code, spin-polarised r²SCAN, polymorph S99, seeded moments: parallel (some lines and columns)
Crystal: 64 atoms, lattice volume = 1448.337 Å³
Starting moments: Σ|m| = 64 μB on 64 of 64 sites
SCF iter   1: F=-189812.155014 eV  dr2=1.17e2  M=3.090 μB ∫|m|=11.515 μB
SCF iter   2: F=-189871.411433 eV  dr2=3.58e1  M=0.000 μB ∫|m|=7.245 μB
SCF iter  10: F=-189886.465094 eV  dr2=1.20e-4  M=0.000 μB ∫|m|=0.468 μB
SCF iter  18: F=-189886.469102 eV  dr2=3.07e-10  M=0.000 μB ∫|m|=0.000 μB
SCF converged after 18 iterations
Magnetization: 0.0000 μB (264.0000 up, 264.0000 down)
Absolute magnetization: 0.0001 μB (∫|ρ↑−ρ↓|, with the PAW one-centre terms)
E sigma→0 (E₀):  -189886.469102 eV

Our DFT code, spin-polarised r²SCAN, polymorph S99, seeded moments: opposed 1 (some lines and columns)
Crystal: 64 atoms, lattice volume = 1448.337 Å³
Starting moments: Σ|m| = 64 μB on 64 of 64 sites
SCF iter   1: F=-189831.787691 eV  dr2=9.57e1  M=-1.215 μB ∫|m|=12.164 μB
SCF iter   2: F=-189870.576071 eV  dr2=3.60e1  M=0.000 μB ∫|m|=8.929 μB
SCF iter  10: F=-189886.467132 eV  dr2=8.27e-5  M=0.000 μB ∫|m|=0.307 μB
SCF iter  19: F=-189886.469102 eV  dr2=5.85e-11  M=0.000 μB ∫|m|=0.000 μB
SCF converged after 19 iterations
Magnetization: 0.0000 μB (264.0000 up, 264.0000 down)
Absolute magnetization: 0.0000 μB (∫|ρ↑−ρ↓|, with the PAW one-centre terms)
E sigma→0 (E₀):  -189886.469102 eV

Our DFT code, spin-polarised r²SCAN, polymorph S99, seeded moments: opposed 2 (some lines and columns)
Crystal: 64 atoms, lattice volume = 1448.337 Å³
Starting moments: Σ|m| = 64 μB on 64 of 64 sites
SCF iter   1: F=-189837.253278 eV  dr2=9.02e1  M=-0.545 μB ∫|m|=11.505 μB
SCF iter   2: F=-189870.479711 eV  dr2=3.62e1  M=0.000 μB ∫|m|=8.717 μB
SCF iter  10: F=-189886.467342 eV  dr2=9.60e-5  M=0.000 μB ∫|m|=0.290 μB
SCF iter  19: F=-189886.469102 eV  dr2=4.19e-11  M=0.000 μB ∫|m|=0.000 μB
SCF converged after 19 iterations
Magnetization: 0.0000 μB (264.0000 up, 264.0000 down)
Absolute magnetization: 0.0001 μB (∫|ρ↑−ρ↓|, with the PAW one-centre terms)
E sigma→0 (E₀):  -189886.469102 eV
